# Phonons of Ba2MgBr6 in DFT: Ba5Mg4Br18

Calculated with VASP (r²SCAN+rVV10) and phonopy.

## The displacements

| Run | Atom | Displacement (Å) | Energy above the undisplaced cell (meV) | Restoring force over displacement (eV/Å²) | Electronic steps |
| --- | --- | --- | --- | --- | --- |
| 1 | Ba 1 | −0.0129 −0.0153 0.0000 | 0.74 | 3.802 | 9 |
| 2 | Ba 1 | −0.0129 0.0153 0.0000 | 0.91 | 4.074 | 9 |
| 3 | Ba 1 | 0.0110 0.0000 −0.0167 | 0.61 | 3.293 | 10 |
| 4 | Mg 9 | −0.0129 −0.0153 0.0000 | 0.92 | 4.593 | 9 |
| 5 | Mg 9 | −0.0129 0.0153 0.0000 | 0.72 | 3.605 | 9 |
| 6 | Mg 9 | 0.0110 0.0000 −0.0167 | 1.09 | 5.449 | 9 |
| 7 | Br 13 | −0.0129 −0.0153 0.0000 | 0.74 | 1.852 | 10 |
| 8 | Br 13 | −0.0129 0.0153 0.0000 | 0.63 | 3.788 | 9 |
| 9 | Br 13 | 0.0110 0.0000 −0.0167 | 0.82 | 4.203 | 9 |
| 10 | Br 15 | −0.0129 −0.0153 0.0000 | 0.71 | 3.395 | 10 |
| 11 | Br 15 | −0.0129 0.0153 0.0000 | 0.76 | 2.661 | 9 |
| 12 | Br 15 | 0.0110 0.0000 −0.0167 | 0.64 | 2.138 | 9 |
| 13 | Br 17 | −0.0129 −0.0153 0.0000 | 0.76 | 3.474 | 10 |
| 14 | Br 17 | −0.0129 0.0153 0.0000 | 0.97 | 3.350 | 9 |
| 15 | Br 17 | 0.0110 0.0000 −0.0167 | 0.27 | 3.630 | 9 |
| 16 | Ba 1 | 0.0129 0.0153 −0.0000 | 0.80 | 3.857 | 9 |
| 17 | Ba 1 | 0.0129 −0.0153 −0.0000 | 0.71 | 4.052 | 9 |
| 18 | Ba 1 | −0.0110 0.0000 0.0167 | 0.71 | 3.299 | 9 |
| 19 | Br 13 | 0.0129 0.0153 −0.0000 | −0.01 | 1.819 | 9 |
| 20 | Br 13 | 0.0129 −0.0153 −0.0000 | 0.87 | 3.710 | 9 |
| 21 | Br 13 | −0.0110 0.0000 0.0167 | 0.91 | 4.424 | 9 |
| 22 | Br 15 | 0.0129 0.0153 −0.0000 | 0.61 | 3.210 | 9 |
| 23 | Br 15 | 0.0129 −0.0153 −0.0000 | 0.30 | 2.697 | 10 |
| 24 | Br 15 | −0.0110 0.0000 0.0167 | 0.21 | 2.131 | 9 |
| 25 | Br 17 | 0.0129 0.0153 −0.0000 | 0.68 | 3.673 | 9 |
| 26 | Br 17 | 0.0129 −0.0153 −0.0000 | 0.37 | 3.348 | 10 |
| 27 | Br 17 | −0.0110 0.0000 0.0167 | 1.19 | 3.640 | 9 |
| 28 | Mg 9 | 0.0129 0.0153 −0.0000 | 0.92 | 4.594 | 9 |
| 29 | Mg 9 | 0.0129 −0.0153 −0.0000 | 0.72 | 3.605 | 9 |
| 30 | Mg 9 | −0.0110 0.0000 0.0167 | 1.09 | 5.448 | 9 |

## The run that the report quotes

```
DAV:   3    -0.630141766489E+03    0.46189E-01   -0.33561E-01   432   0.113E+00    0.405E-01
DAV:   4    -0.630140589943E+03    0.11765E-02   -0.49074E-02   440   0.657E-01    0.235E-01
DAV:   5    -0.630141086882E+03   -0.49694E-03   -0.21047E-03   456   0.145E-01    0.145E-01
DAV:   6    -0.630140558591E+03    0.52829E-03   -0.20480E-03   424   0.930E-02    0.235E-02
DAV:   7    -0.630140608761E+03   -0.50170E-04   -0.34268E-04   424   0.435E-02    0.144E-02
DAV:   8    -0.630140614013E+03   -0.52525E-05   -0.17509E-05   464   0.143E-02    0.713E-03
DAV:   9    -0.630140613585E+03    0.42818E-06   -0.10390E-05   432   0.810E-03
   1 F= -.63014061E+03 E0= -.63014061E+03  d E =-.732473E-17
```

```
  FREE ENERGIE OF THE ION-ELECTRON SYSTEM (eV)
  ---------------------------------------------------
  free  energy   TOTEN  =      -630.14061359 eV

  energy  without entropy=     -630.14061359  energy(sigma->0) =     -630.14061359
 POSITION                                       TOTAL-FORCE (eV/Angst)
 -----------------------------------------------------------------------------------
      3.18480     -4.11232    -10.07328         0.048681     -0.003669     -0.098442
     -3.47463      4.11232      0.00278        -0.002048     -0.000006      0.000259
     -7.08865      0.00000     -5.03803         0.000060      0.000229      0.000506
     -0.13940      0.00000     -5.04359         0.000066      0.000224      0.000498
     -6.51775      0.15622     -7.59483         0.009795      0.017739      0.004033
      0.43150      0.15622     -7.60039         0.010139      0.015692      0.004204
     -5.93851      2.41925     -4.55623         0.011559     -0.005756      0.018186
     -5.93851     -5.80540     -4.55623         0.009381     -0.007069      0.019549
     -5.71960      2.73911     -0.45844         0.015072     -0.008809     -0.018230
     -5.71960     -5.48554     -0.45844         0.001540     -0.012931     -0.012088
     -4.84368      6.85144     -4.57680        -0.013010     -0.009210      0.016239
     -4.84368     -1.37321     -4.57680        -0.014751     -0.007331      0.018154
    -11.57401     -1.69308     -0.47345        -0.010044     -0.006427     -0.019473
     -4.62476     -1.69308     -0.47902        -0.013604     -0.005346     -0.014887
     -4.32432      4.26854     -7.52761        -0.019658      0.016041      0.039219
     -4.32432     -3.95610     -7.52761        -0.008922      0.016075     -0.004505
     -7.65954     -0.15622     -2.48123        -0.008676     -0.016900     -0.004456
     -0.71029     -0.15622     -2.48679        -0.009037     -0.014853     -0.004632
     -1.28953      5.80540     -5.52539        -0.011973      0.005447     -0.020584
     -1.28953     -2.41925     -5.52539        -0.009804      0.006797     -0.021909
     -1.50845      5.48554     -9.62318        -0.025964      0.003570      0.024706
     -1.50845     -2.73911     -9.62318        -0.012480      0.007621      0.018442
     -2.38437      1.37321     -5.50482         0.012808      0.009117     -0.018528
     -2.38437     -6.85144     -5.50482         0.014552      0.007234     -0.020433
     -2.60329      1.69308     -9.60260         0.007604      0.007413      0.025212
      4.34596      1.69308     -9.60817         0.011295      0.006121      0.020626
     -2.90373      3.95610     -2.55402         0.009910     -0.016517      0.004134
     -2.90373     -4.26854     -2.55402         0.000015     -0.016841      0.043349
     -6.72617      4.96383     -2.58786        -0.007267     -0.006965      0.001838
     -6.72617     -3.26082     -2.58786         0.006736     -0.002984     -0.004257
     -3.83710      0.85151     -2.44738        -0.002811     -0.004224      0.001396
    -10.78635      0.85151     -2.44182         0.002116      0.005553      0.001522
      3.55831     -0.85151     -7.63981         0.008160      0.012977     -0.001534
     -3.39094     -0.85151     -7.63424         0.003183      0.003204     -0.001637
     -0.50188      3.26082     -7.49376         0.000727      0.004404     -0.001318
     -0.50188     -4.96383     -7.49376        -0.013350      0.000380      0.004841
 -----------------------------------------------------------------------------------
    total drift:                               -0.000009     -0.000039     -0.000011
```

## Frequencies at the wave vectors that the supercell holds, in THz

(0.500, 0.500, 0.500): 0.93 0.93 1.05 1.05 1.28 1.28 1.42 1.42 1.71 1.71 1.77 1.77 2.09 2.09 2.22 2.22 2.42 2.42 2.56 2.56 2.70 2.70 2.84 2.84 2.88 2.88 2.97 2.97 3.14 3.14 3.22 3.22 3.34 3.34 3.41 3.41 3.55 3.55 3.69 3.69 3.77 3.77 3.98 3.98 4.09 4.09 4.35 4.35 6.32 6.32 7.36 7.36 8.20 8.20

Further known sources of error: the phonons' missing dipole–dipole term.
